# Phonons of F2-1 in DFT: CsAl3HgH12

Calculated with VASP (r²SCAN+rVV10) and phonopy.

## The displacements

| Run | Atom | Displacement (Å) | Energy above the undisplaced cell (meV) | Restoring force over displacement (eV/Å²) | Electronic steps |
| --- | --- | --- | --- | --- | --- |
| 1 | H 1 | −0.0119 −0.0161 −0.0000 | 0.27 | 1.784 | 12 |
| 2 | H 1 | −0.0119 0.0161 0.0000 | 0.41 | 1.829 | 12 |
| 3 | H 1 | −0.0057 −0.0058 −0.0182 | 0.55 | 7.085 | 12 |
| 4 | H 3 | −0.0119 −0.0161 −0.0000 | 0.37 | 1.416 | 12 |
| 5 | H 3 | −0.0119 0.0161 0.0000 | 5.78 | 29.039 | 12 |
| 6 | H 3 | −0.0057 −0.0058 −0.0182 | 1.24 | 5.062 | 12 |
| 7 | H 5 | −0.0119 −0.0161 −0.0000 | 0.13 | 3.729 | 12 |
| 8 | H 5 | −0.0119 0.0161 0.0000 | 1.51 | 7.181 | 12 |
| 9 | H 5 | −0.0057 −0.0058 −0.0182 | −0.15 | 3.649 | 12 |
| 10 | H 7 | −0.0119 −0.0161 −0.0000 | 0.18 | 0.848 | 12 |
| 11 | H 7 | −0.0119 0.0161 0.0000 | 5.83 | 26.316 | 9 |
| 12 | H 7 | −0.0057 −0.0058 −0.0182 | 1.34 | 4.632 | 12 |
| 13 | H 9 | −0.0119 −0.0161 −0.0000 | 1.16 | 5.263 | 12 |
| 14 | H 9 | −0.0119 0.0161 0.0000 | 1.23 | 5.072 | 12 |
| 15 | H 9 | −0.0057 −0.0058 −0.0182 | 1.01 | 6.256 | 12 |
| 16 | H 11 | −0.0119 −0.0161 −0.0000 | 0.72 | 5.337 | 12 |
| 17 | H 11 | −0.0119 0.0161 0.0000 | 1.23 | 5.544 | 12 |
| 18 | H 11 | −0.0057 −0.0058 −0.0182 | 1.55 | 6.806 | 12 |
| 19 | H 13 | −0.0119 −0.0161 −0.0000 | 1.19 | 7.146 | 12 |
| 20 | H 13 | −0.0119 0.0161 0.0000 | 0.08 | 3.754 | 12 |
| 21 | H 13 | −0.0057 −0.0058 −0.0182 | 1.29 | 6.609 | 12 |
| 22 | H 15 | −0.0119 −0.0161 −0.0000 | 1.66 | 6.726 | 12 |
| 23 | H 15 | −0.0119 0.0161 0.0000 | 1.22 | 6.898 | 12 |
| 24 | H 15 | −0.0057 −0.0058 −0.0182 | 1.25 | 3.237 | 12 |
| 25 | H 17 | −0.0119 −0.0161 −0.0000 | 1.06 | 3.720 | 12 |
| 26 | H 17 | −0.0119 0.0161 0.0000 | 1.89 | 7.313 | 12 |
| 27 | H 17 | −0.0057 −0.0058 −0.0182 | 1.10 | 3.617 | 12 |
| 28 | H 19 | −0.0119 −0.0161 −0.0000 | 0.84 | 6.967 | 12 |
| 29 | H 19 | −0.0119 0.0161 0.0000 | 1.93 | 6.835 | 12 |
| 30 | H 19 | −0.0057 −0.0058 −0.0182 | −0.11 | 2.997 | 12 |
| 31 | H 21 | −0.0119 −0.0161 −0.0000 | 1.57 | 7.398 | 12 |
| 32 | H 21 | −0.0119 0.0161 0.0000 | 1.17 | 3.678 | 12 |
| 33 | H 21 | −0.0057 −0.0058 −0.0182 | 1.18 | 7.025 | 12 |
| 34 | H 23 | −0.0119 −0.0161 −0.0000 | 0.10 | 1.724 | 12 |
| 35 | H 23 | −0.0119 0.0161 0.0000 | 1.29 | 1.730 | 12 |
| 36 | H 23 | −0.0057 −0.0058 −0.0182 | 1.65 | 8.012 | 12 |
| 37 | H 25 | −0.0119 −0.0161 −0.0000 | −0.18 | 1.936 | 12 |
| 38 | H 25 | −0.0119 0.0161 0.0000 | 0.49 | 1.914 | 12 |
| 39 | H 25 | −0.0057 −0.0058 −0.0182 | 1.63 | 7.951 | 12 |
| 40 | H 27 | −0.0119 −0.0161 −0.0000 | 5.41 | 27.417 | 12 |
| 41 | H 27 | −0.0119 0.0161 0.0000 | 0.01 | 1.326 | 12 |
| 42 | H 27 | −0.0057 −0.0058 −0.0182 | 4.25 | 21.573 | 12 |
| 43 | H 29 | −0.0119 −0.0161 −0.0000 | 0.92 | 3.845 | 12 |
| 44 | H 29 | −0.0119 0.0161 0.0000 | 1.11 | 6.662 | 12 |
| 45 | H 29 | −0.0057 −0.0058 −0.0182 | 0.29 | 4.046 | 12 |
| 46 | H 31 | −0.0119 −0.0161 −0.0000 | 1.61 | 6.710 | 12 |
| 47 | H 31 | −0.0119 0.0161 0.0000 | 1.31 | 3.844 | 12 |
| 48 | H 31 | −0.0057 −0.0058 −0.0182 | 1.07 | 6.899 | 12 |
| 49 | H 33 | −0.0119 −0.0161 −0.0000 | 1.29 | 5.694 | 12 |
| 50 | H 33 | −0.0119 0.0161 0.0000 | 0.82 | 5.466 | 12 |
| 51 | H 33 | −0.0057 −0.0058 −0.0182 | 1.18 | 6.306 | 12 |
| 52 | H 35 | −0.0119 −0.0161 −0.0000 | 0.95 | 5.023 | 12 |
| 53 | H 35 | −0.0119 0.0161 0.0000 | 1.06 | 5.223 | 12 |
| 54 | H 35 | −0.0057 −0.0058 −0.0182 | 1.24 | 6.707 | 12 |
| 55 | H 37 | −0.0119 −0.0161 −0.0000 | 1.10 | 6.624 | 12 |
| 56 | H 37 | −0.0119 0.0161 0.0000 | 0.17 | 3.869 | 12 |
| 57 | H 37 | −0.0057 −0.0058 −0.0182 | 1.59 | 6.666 | 12 |
| 58 | H 39 | −0.0119 −0.0161 −0.0000 | 1.86 | 6.981 | 12 |
| 59 | H 39 | −0.0119 0.0161 0.0000 | 0.67 | 7.129 | 12 |
| 60 | H 39 | −0.0057 −0.0058 −0.0182 | 0.66 | 2.956 | 12 |
| 61 | H 41 | −0.0119 −0.0161 −0.0000 | 0.86 | 3.789 | 12 |
| 62 | H 41 | −0.0119 0.0161 0.0000 | 1.77 | 6.825 | 12 |
| 63 | H 41 | −0.0057 −0.0058 −0.0182 | 1.13 | 4.083 | 12 |
| 64 | H 43 | −0.0119 −0.0161 −0.0000 | 1.31 | 6.974 | 12 |
| 65 | H 43 | −0.0119 0.0161 0.0000 | 1.67 | 6.820 | 12 |
| 66 | H 43 | −0.0057 −0.0058 −0.0182 | −0.20 | 3.092 | 12 |
| 67 | H 45 | −0.0119 −0.0161 −0.0000 | 5.30 | 25.094 | 9 |
| 68 | H 45 | −0.0119 0.0161 0.0000 | −0.21 | 1.218 | 12 |
| 69 | H 45 | −0.0057 −0.0058 −0.0182 | 4.34 | 20.185 | 12 |
| 70 | H 47 | −0.0119 −0.0161 −0.0000 | 0.83 | 1.794 | 12 |
| 71 | H 47 | −0.0119 0.0161 0.0000 | 0.19 | 1.775 | 12 |
| 72 | H 47 | −0.0057 −0.0058 −0.0182 | 1.97 | 7.817 | 9 |
| 73 | Al 49 | −0.0119 −0.0161 −0.0000 | 1.58 | 13.000 | 12 |
| 74 | Al 49 | −0.0119 0.0161 0.0000 | 3.40 | 12.994 | 13 |
| 75 | Al 49 | −0.0057 −0.0058 −0.0182 | 4.03 | 17.033 | 12 |
| 76 | Al 51 | −0.0119 −0.0161 −0.0000 | 3.00 | 13.531 | 12 |
| 77 | Al 51 | −0.0119 0.0161 0.0000 | 3.30 | 13.638 | 12 |
| 78 | Al 51 | −0.0057 −0.0058 −0.0182 | 3.88 | 14.807 | 12 |
| 79 | Al 53 | −0.0119 −0.0161 −0.0000 | 3.86 | 12.904 | 12 |
| 80 | Al 53 | −0.0119 0.0161 0.0000 | 2.09 | 12.963 | 12 |
| 81 | Al 53 | −0.0057 −0.0058 −0.0182 | 3.64 | 17.110 | 12 |
| 82 | Al 55 | −0.0119 −0.0161 −0.0000 | 2.53 | 12.798 | 12 |
| 83 | Al 55 | −0.0119 0.0161 0.0000 | 3.00 | 12.837 | 12 |
| 84 | Al 55 | −0.0057 −0.0058 −0.0182 | 3.05 | 18.804 | 12 |
| 85 | Al 57 | −0.0119 −0.0161 −0.0000 | 2.14 | 13.599 | 12 |
| 86 | Al 57 | −0.0119 0.0161 0.0000 | 2.21 | 13.597 | 12 |
| 87 | Al 57 | −0.0057 −0.0058 −0.0182 | 2.61 | 15.143 | 12 |
| 88 | Al 59 | −0.0119 −0.0161 −0.0000 | 2.66 | 12.893 | 12 |
| 89 | Al 59 | −0.0119 0.0161 0.0000 | 1.78 | 12.895 | 12 |
| 90 | Al 59 | −0.0057 −0.0058 −0.0182 | 4.39 | 18.065 | 12 |
| 91 | Cs 61 | −0.0119 −0.0161 −0.0000 | 0.11 | 1.965 | 12 |
| 92 | Cs 61 | −0.0119 0.0161 0.0000 | 1.47 | 1.928 | 12 |
| 93 | Cs 61 | −0.0057 −0.0058 −0.0182 | 0.30 | 2.234 | 9 |
| 94 | Cs 63 | −0.0119 −0.0161 −0.0000 | −0.37 | 1.356 | 12 |
| 95 | Cs 63 | −0.0119 0.0161 0.0000 | 0.32 | 1.368 | 12 |
| 96 | Cs 63 | −0.0057 −0.0058 −0.0182 | 0.71 | 2.756 | 12 |
| 97 | Hg 65 | −0.0119 −0.0161 −0.0000 | 0.85 | 1.051 | 12 |
| 98 | Hg 65 | −0.0119 0.0161 0.0000 | −1.02 | 1.106 | 12 |
| 99 | Hg 65 | −0.0057 −0.0058 −0.0182 | −0.14 | 0.696 | 12 |
| 100 | Hg 67 | −0.0119 −0.0161 −0.0000 | 0.69 | 0.598 | 12 |
| 101 | Hg 67 | −0.0119 0.0161 0.0000 | −0.97 | 0.533 | 12 |
| 102 | Hg 67 | −0.0057 −0.0058 −0.0182 | 0.79 | 1.130 | 12 |
| 103 | H 1 | 0.0119 0.0161 0.0000 | 0.45 | 1.803 | 12 |
| 104 | H 1 | 0.0119 −0.0161 −0.0000 | 0.32 | 1.811 | 12 |
| 105 | H 1 | 0.0057 0.0058 0.0182 | 2.38 | 7.533 | 12 |
| 106 | H 3 | 0.0119 0.0161 0.0000 | 0.12 | 1.080 | 12 |
| 107 | H 3 | 0.0119 −0.0161 −0.0000 | 5.29 | 26.292 | 9 |
| 108 | H 3 | 0.0057 0.0058 0.0182 | 0.66 | 4.424 | 12 |
| 109 | H 5 | 0.0119 0.0161 0.0000 | 1.36 | 3.687 | 12 |
| 110 | H 5 | 0.0119 −0.0161 −0.0000 | 1.39 | 7.354 | 12 |
| 111 | H 5 | 0.0057 0.0058 0.0182 | 1.61 | 3.683 | 12 |
| 112 | H 7 | 0.0119 0.0161 0.0000 | 0.22 | 1.149 | 12 |
| 113 | H 7 | 0.0119 −0.0161 −0.0000 | 5.24 | 29.063 | 12 |
| 114 | H 7 | 0.0057 0.0058 0.0182 | 0.65 | 5.277 | 9 |
| 115 | H 9 | 0.0119 0.0161 0.0000 | 0.91 | 5.074 | 12 |
| 116 | H 9 | 0.0119 −0.0161 −0.0000 | 0.83 | 5.262 | 12 |
| 117 | H 9 | 0.0057 0.0058 0.0182 | 1.55 | 6.575 | 12 |
| 118 | H 11 | 0.0119 0.0161 0.0000 | 1.45 | 5.540 | 12 |
| 119 | H 11 | 0.0119 −0.0161 −0.0000 | 0.95 | 5.341 | 12 |
| 120 | H 11 | 0.0057 0.0058 0.0182 | 1.11 | 6.477 | 12 |
| 121 | H 13 | 0.0119 0.0161 0.0000 | 1.70 | 7.313 | 12 |
| 122 | H 13 | 0.0119 −0.0161 −0.0000 | 1.42 | 3.708 | 12 |
| 123 | H 13 | 0.0057 0.0058 0.0182 | 1.42 | 6.957 | 12 |
| 124 | H 15 | 0.0119 0.0161 0.0000 | 1.07 | 6.892 | 12 |
| 125 | H 15 | 0.0119 −0.0161 −0.0000 | 1.51 | 6.735 | 12 |
| 126 | H 15 | 0.0057 0.0058 0.0182 | 0.04 | 3.182 | 12 |
| 127 | H 17 | 0.0119 0.0161 0.0000 | 0.44 | 3.763 | 12 |
| 128 | H 17 | 0.0119 −0.0161 −0.0000 | 1.00 | 7.149 | 12 |
| 129 | H 17 | 0.0057 0.0058 0.0182 | 0.34 | 3.585 | 12 |
| 130 | H 19 | 0.0119 0.0161 0.0000 | 1.92 | 6.831 | 12 |
| 131 | H 19 | 0.0119 −0.0161 −0.0000 | 0.83 | 6.970 | 12 |
| 132 | H 19 | 0.0057 0.0058 0.0182 | 1.32 | 3.044 | 12 |
| 133 | H 21 | 0.0119 0.0161 0.0000 | 1.36 | 7.223 | 12 |
| 134 | H 21 | 0.0119 −0.0161 −0.0000 | 0.31 | 3.719 | 12 |
| 135 | H 21 | 0.0057 0.0058 0.0182 | 1.56 | 6.678 | 12 |
| 136 | H 23 | 0.0119 0.0161 0.0000 | 0.59 | 1.727 | 12 |
| 137 | H 23 | 0.0119 −0.0161 −0.0000 | −0.60 | 1.728 | 12 |
| 138 | H 23 | 0.0057 0.0058 0.0182 | 1.45 | 7.462 | 12 |
| 139 | H 25 | 0.0119 0.0161 0.0000 | 0.96 | 1.939 | 12 |
| 140 | H 25 | 0.0119 −0.0161 −0.0000 | 0.27 | 1.911 | 12 |
| 141 | H 25 | 0.0057 0.0058 0.0182 | 1.67 | 8.538 | 12 |
| 142 | H 27 | 0.0119 0.0161 0.0000 | 5.08 | 25.002 | 9 |
| 143 | H 27 | 0.0119 −0.0161 −0.0000 | 0.45 | 0.985 | 12 |
| 144 | H 27 | 0.0057 0.0058 0.0182 | 4.14 | 20.333 | 9 |
| 145 | H 29 | 0.0119 0.0161 0.0000 | 0.61 | 3.814 | 12 |
| 146 | H 29 | 0.0119 −0.0161 −0.0000 | 1.58 | 6.795 | 12 |
| 147 | H 29 | 0.0057 0.0058 0.0182 | 1.34 | 4.113 | 12 |
| 148 | H 31 | 0.0119 0.0161 0.0000 | 1.04 | 6.580 | 12 |
| 149 | H 31 | 0.0119 −0.0161 −0.0000 | 0.23 | 3.875 | 12 |
| 150 | H 31 | 0.0057 0.0058 0.0182 | 1.63 | 6.596 | 12 |
| 151 | H 33 | 0.0119 0.0161 0.0000 | 0.94 | 5.485 | 12 |
| 152 | H 33 | 0.0119 −0.0161 −0.0000 | 1.41 | 5.674 | 12 |
| 153 | H 33 | 0.0057 0.0058 0.0182 | 1.41 | 6.633 | 12 |
| 154 | H 35 | 0.0119 0.0161 0.0000 | 1.10 | 5.208 | 12 |
| 155 | H 35 | 0.0119 −0.0161 −0.0000 | 0.99 | 5.036 | 12 |
| 156 | H 35 | 0.0057 0.0058 0.0182 | 1.38 | 6.395 | 12 |
| 157 | H 37 | 0.0119 0.0161 0.0000 | 1.58 | 6.769 | 12 |
| 158 | H 37 | 0.0119 −0.0161 −0.0000 | 1.37 | 3.834 | 12 |
| 159 | H 37 | 0.0057 0.0058 0.0182 | 1.14 | 6.984 | 12 |
| 160 | H 39 | 0.0119 0.0161 0.0000 | 0.96 | 7.101 | 12 |
| 161 | H 39 | 0.0119 −0.0161 −0.0000 | 2.16 | 7.010 | 12 |
| 162 | H 39 | 0.0057 0.0058 0.0182 | 0.51 | 2.906 | 12 |
| 163 | H 41 | 0.0119 0.0161 0.0000 | 0.66 | 3.824 | 12 |
| 164 | H 41 | 0.0119 −0.0161 −0.0000 | 0.93 | 6.682 | 12 |
| 165 | H 41 | 0.0057 0.0058 0.0182 | 0.49 | 4.018 | 12 |
| 166 | H 43 | 0.0119 0.0161 0.0000 | 1.45 | 6.806 | 12 |
| 167 | H 43 | 0.0119 −0.0161 −0.0000 | 1.09 | 6.985 | 12 |
| 168 | H 43 | 0.0057 0.0058 0.0182 | 1.45 | 3.134 | 12 |
| 169 | H 45 | 0.0119 0.0161 0.0000 | 5.22 | 27.502 | 12 |
| 170 | H 45 | 0.0119 −0.0161 −0.0000 | 0.77 | 1.596 | 12 |
| 171 | H 45 | 0.0057 0.0058 0.0182 | 3.99 | 21.450 | 12 |
| 172 | H 47 | 0.0119 0.0161 0.0000 | −0.12 | 1.761 | 12 |
| 173 | H 47 | 0.0119 −0.0161 −0.0000 | 0.53 | 1.806 | 12 |
| 174 | H 47 | 0.0057 0.0058 0.0182 | 1.07 | 7.321 | 12 |
| 175 | Al 49 | 0.0119 0.0161 0.0000 | 3.61 | 12.976 | 13 |
| 176 | Al 49 | 0.0119 −0.0161 −0.0000 | 1.80 | 13.015 | 12 |
| 177 | Al 49 | 0.0057 0.0058 0.0182 | 2.83 | 17.217 | 13 |
| 178 | Al 51 | 0.0119 0.0161 0.0000 | 2.42 | 13.600 | 12 |
| 179 | Al 51 | 0.0119 −0.0161 −0.0000 | 2.15 | 13.638 | 12 |
| 180 | Al 51 | 0.0057 0.0058 0.0182 | 2.06 | 14.912 | 13 |
| 181 | Al 53 | 0.0119 0.0161 0.0000 | 1.30 | 12.916 | 12 |
| 182 | Al 53 | 0.0119 −0.0161 −0.0000 | 3.09 | 12.952 | 12 |
| 183 | Al 53 | 0.0057 0.0058 0.0182 | 3.19 | 17.096 | 12 |
| 184 | Al 55 | 0.0119 0.0161 0.0000 | 2.59 | 12.842 | 12 |
| 185 | Al 55 | 0.0119 −0.0161 −0.0000 | 2.12 | 12.793 | 12 |
| 186 | Al 55 | 0.0057 0.0058 0.0182 | 4.44 | 18.712 | 12 |
| 187 | Al 57 | 0.0119 0.0161 0.0000 | 3.31 | 13.596 | 13 |
| 188 | Al 57 | 0.0119 −0.0161 −0.0000 | 3.22 | 13.585 | 12 |
| 189 | Al 57 | 0.0057 0.0058 0.0182 | 3.46 | 15.087 | 9 |
| 190 | Al 59 | 0.0119 0.0161 0.0000 | 2.49 | 12.869 | 12 |
| 191 | Al 59 | 0.0119 −0.0161 −0.0000 | 3.38 | 12.916 | 12 |
| 192 | Al 59 | 0.0057 0.0058 0.0182 | 2.84 | 18.092 | 12 |
| 193 | Cs 61 | 0.0119 0.0161 0.0000 | 0.68 | 1.966 | 12 |
| 194 | Cs 61 | 0.0119 −0.0161 −0.0000 | −0.69 | 1.936 | 12 |
| 195 | Cs 61 | 0.0057 0.0058 0.0182 | 0.63 | 2.341 | 12 |
| 196 | Cs 63 | 0.0119 0.0161 0.0000 | 0.92 | 1.358 | 12 |
| 197 | Cs 63 | 0.0119 −0.0161 −0.0000 | 0.22 | 1.359 | 12 |
| 198 | Cs 63 | 0.0057 0.0058 0.0182 | 0.38 | 2.647 | 9 |
| 199 | Hg 65 | 0.0119 0.0161 0.0000 | −0.42 | 1.142 | 9 |
| 200 | Hg 65 | 0.0119 −0.0161 −0.0000 | 1.46 | 1.081 | 12 |
| 201 | Hg 65 | 0.0057 0.0058 0.0182 | 0.43 | 0.774 | 12 |
| 202 | Hg 67 | 0.0119 0.0161 0.0000 | −0.44 | 0.614 | 12 |
| 203 | Hg 67 | 0.0119 −0.0161 −0.0000 | 1.20 | 0.556 | 9 |
| 204 | Hg 67 | 0.0057 0.0058 0.0182 | −0.33 | 1.139 | 12 |

## The run that the report quotes

```
DAV:   6    -0.551476182786E+03   -0.16249E-03   -0.11730E-03   528   0.175E-01    0.272E-01
DAV:   7    -0.551476411549E+03   -0.22876E-03   -0.18588E-04   440   0.577E-02    0.451E-02
DAV:   8    -0.551476364902E+03    0.46647E-04   -0.63305E-05   456   0.344E-02    0.408E-02
DAV:   9    -0.551476368030E+03   -0.31281E-05   -0.91114E-06   416   0.105E-02    0.206E-02
DAV:  10    -0.551476372436E+03   -0.44054E-05   -0.25411E-06   288   0.667E-03    0.529E-03
DAV:  11    -0.551476379011E+03   -0.65752E-05   -0.82713E-07   224   0.572E-03    0.159E-03
DAV:  12    -0.551476378514E+03    0.49674E-06   -0.42021E-07   224   0.320E-03
   1 F= -.55147638E+03 E0= -.55147638E+03  d E =-.462984E-98
```

```
  FREE ENERGIE OF THE ION-ELECTRON SYSTEM (eV)
  ---------------------------------------------------
  free  energy   TOTEN  =      -551.47637851 eV

  energy  without entropy=     -551.47637851  energy(sigma->0) =     -551.47637851
 POSITION                                       TOTAL-FORCE (eV/Angst)
 -----------------------------------------------------------------------------------
     -9.69415      2.45401     -7.92153        -0.002073     -0.004180     -0.046810
     -9.69514     -5.40444     -7.93257        -0.002857     -0.003026     -0.045194
     -7.94544     -7.72792     -8.76432         0.425136     -0.400993     -0.252351
     -7.94445      0.13053     -8.75328         0.006938      0.001207      0.011009
    -10.87076     -0.03377     -4.22858        -0.022959     -0.020779     -0.033329
     -5.05254     -0.03471     -4.22365        -0.022908     -0.020976     -0.033447
     -8.42680     -7.26486     -8.46297        -0.403811      0.394533      0.278968
     -8.43770      0.60966     -8.45192         0.019997     -0.014836      0.019515
     -3.87764     -3.85780     -5.93448         0.013640     -0.002334     -0.017680
     -9.69586     -3.85686     -5.93941         0.013924     -0.002162     -0.016782
     -9.69654      2.22219     -4.51263        -0.009409     -0.015697      0.019074
     -9.69753     -5.63627     -4.52367        -0.009179     -0.015994      0.019338
     -7.95854      2.30764     -6.19919        -0.038656      0.012780      0.004891
     -7.95953     -5.55081     -6.21022        -0.037632      0.013108      0.005632
     -9.69706      0.53613     -6.29805         0.006237      0.014292      0.025639
     -3.87884      0.53519     -6.29312         0.006697      0.013083      0.025645
     -5.61471     -5.55011     -6.20876         0.031399     -0.004128      0.011018
     -5.61372      2.30834     -6.19772         0.030605     -0.004319      0.012119
     -3.87792     -2.18165     -4.11313         0.000253     -0.034555     -0.027468
     -9.69614     -2.18072     -4.11806         0.000334     -0.034377     -0.027411
     -8.52299     -0.03283     -4.22754         0.022157     -0.010045     -0.014784
     -2.70477     -0.03377     -4.22261         0.022159     -0.010110     -0.014788
     -3.88020     -3.98995     -2.52025         0.029483     -0.036947      0.005986
     -9.69842     -3.98901     -2.52518         0.029675     -0.036994      0.005871
    -12.60300     -1.66132     -7.88697        -0.017323     -0.024203      0.017002
     -6.78478     -1.66226     -7.88203        -0.019174     -0.021218      0.013897
    -10.95835      0.60696     -8.45764        -0.010441      0.007252     -0.000841
     -5.14013      0.60602     -8.45271        -0.008794      0.008076     -0.000359
     -7.95763      3.85855     -4.24647        -0.003485      0.012388     -0.030386
     -7.95862     -3.99990     -4.25751        -0.002935      0.012451     -0.030363
     -5.61762     -3.99956     -4.25620         0.034378     -0.007704     -0.024090
     -5.61662      3.85889     -4.24516         0.034227     -0.007744     -0.024148
     -6.78645     -7.80647     -5.91395        -0.005319      0.014927     -0.008873
     -6.78545      0.05198     -5.90291        -0.005157      0.014547     -0.008727
     -6.78801     -1.71844     -4.48087        -0.001720     -0.003531     -0.002880
    -12.60623     -1.71750     -4.48580        -0.001885     -0.003176     -0.003125
    -10.86060     -1.59785     -6.16103        -0.034431      0.011243      0.020570
     -5.04238     -1.59879     -6.15610        -0.034932      0.010843      0.019990
     -6.78753     -3.40335     -6.26718        -0.012244      0.037926     -0.005246
     -6.78654      4.45510     -6.25614        -0.012423      0.037322     -0.004319
     -8.52956     -1.59615     -6.15933         0.021671     -0.010345      0.012569
     -2.71134     -1.59709     -6.15439         0.021201     -0.010150      0.012577
     -6.78798     -6.10784     -4.11130         0.009470     -0.011834     -0.043385
     -6.78699      1.75061     -4.10026         0.009333     -0.011997     -0.043294
    -11.42482      0.13122     -8.80331        -0.010651      0.020814      0.011351
     -5.60660      0.13029     -8.79838        -0.011168      0.020236      0.010783
     -6.78896     -0.15504     -2.49474         0.012532      0.019621      0.012451
     -6.78996     -8.01349     -2.50578         0.012394      0.019819      0.012570
     -9.69512      2.26836     -6.26605        -0.009102     -0.057649      0.052797
     -9.69611     -5.59009     -6.27709        -0.009518     -0.056904      0.047425
     -6.78774     -4.78705     -5.24780         0.035856     -0.009199      0.041022
     -6.78675      3.07140     -5.23676         0.037516     -0.008694      0.040245
     -6.78903     -7.84049     -4.15369         0.032615      0.056234     -0.014012
     -6.78804      0.01797     -4.14265         0.032674      0.056612     -0.014254
    -12.60403     -1.65617     -6.24092         0.018535     -0.016873     -0.043573
     -6.78580     -1.65711     -6.23599         0.017110     -0.015103     -0.041161
     -9.69629     -0.80740     -5.17590        -0.046311     -0.002874     -0.008153
     -3.87807     -0.80834     -5.17097        -0.045990     -0.002194     -0.007797
     -3.87897     -3.92407     -4.17419        -0.030053      0.028013      0.044921
     -9.69719     -3.92313     -4.17912        -0.030346      0.027930      0.044400
     -9.68889     -2.41334     -8.66682         0.033145     -0.042921     -0.005842
     -3.87067     -2.41428     -8.66189         0.033246     -0.042871     -0.006139
     -6.78705      4.75780     -1.81215        -0.024813     -0.021969      0.024197
     -6.78805     -3.10065     -1.82318        -0.023990     -0.023033      0.027328
     -6.77950     -4.67384     -8.97833        -0.025543      0.058563     -0.024306
    -12.59772     -4.67291     -8.98326        -0.024599      0.059322     -0.024645
     -9.69267      1.08192     -1.85909        -0.021260      0.050336      0.019398
     -3.87445      1.08098     -1.85415        -0.021445      0.051161      0.019767
 -----------------------------------------------------------------------------------
    total drift:                                0.001337      0.000649      0.003902
```

## Frequencies at the wave vectors that the supercell holds, in THz

(0.500, 0.500, 0.000): 0.59 0.68 0.75 0.85 0.92 1.11 1.13 1.57 1.62 1.78 2.01 2.05 3.92 3.96 4.61 4.92 5.07 5.13 5.25 5.52 5.61 6.03 7.13 7.15 7.90 7.99 8.42 8.66 8.80 8.90 9.71 9.76 9.90 10.32 11.35 11.55 11.74 12.22 13.91 14.15 14.59 14.86 14.91 15.61 17.46 18.08 18.46 19.16 19.50 19.71 19.94 19.99 20.42 20.73 21.50 21.76 21.94 22.19 23.69 23.72 26.54 26.68 26.98 27.06 27.36 27.45 28.43 28.78 29.21 29.42 31.59 31.66 32.45 32.60 33.59 33.73 36.63 37.01 40.12 40.44 41.50 41.72 44.13 44.60 45.77 46.36 46.78 46.87 47.13 47.58 48.97 49.64 52.73 52.86 53.49 53.88 55.22 55.61 57.53 57.65 127.55 127.73
